# Local structure and the atoms' vibrations: RbMgAuBr4, polymorph S2

The nominal charges in RbMgAuBr4 are Rb +1, Mg +2, Au +1 and Br -1.

Local structure and the atoms' vibrations of polymorph S2: near contacts, from the learned potential's harmonic phonons
| Pair | Contacts in the primitive cell | Mean length (Å) | Static variance (Å²) | Thermal σ² at 20 K (Å²) | At 300 K | Range of lengths (Å) | Range of σ² at 300 K |
| --- | --- | --- | --- | --- | --- | --- | --- |
| Mg–Br | 48 | 2.677 | 0.0047 | 0.0047 | 0.0130 | 2.589 to 2.841 | 0.0083 to 0.0265 |
| Rb–Br | 64 | 3.543 | 0.0272 | 0.0060 | 0.0410 | 3.264 to 3.989 | 0.0142 to 0.1364 |
| Au–Br | 16 | 2.406 | 0.0001 | 0.0013 | 0.0027 | 2.391 to 2.427 | 0.0025 to 0.0031 |
| Rb–Au from 3.36 Å | 8 | 3.468 | 0.0097 | 0.0042 | 0.0274 | 3.364 to 3.630 | 0.0193 to 0.0414 |
| Rb–Au from 3.91 Å | 20 | 4.144 | 0.0193 | 0.0059 | 0.0505 | 3.906 to 4.333 | 0.0361 to 0.0800 |

The atoms' vibrations in S2, where β is the reduced partition function ratio for a nominal isotope one unit heavier than the element's mean mass
| Element | Kinetic energy at 300 K (meV) | Mean force constant (N/m) | 1000 ln β per mass unit at 300 K | At 600 K |
| --- | --- | --- | --- | --- |
| Mg | 42.42 | 72 | 5.57 | 1.42 |
| Br | 39.90 | 72 | 0.54 | 0.14 |
| Rb | 39.18 | 27 | 0.18 | 0.04 |
| Au | 39.56 | 124 | 0.15 | 0.04 |

Limits and warnings
The motion is harmonic, so the peaks are symmetric. These values have no error bar of their own.
In S2 49% of the rms force at 600 K isn't harmonic, so its values at that temperature and above are rough.
For Rb in S2 53% of the rms force isn't harmonic at 300 K, so that element's motion is rough from there.
No separate long-range electric term is added to the phonons, so the splitting of longitudinal from transverse optical modes is missing at Γ and rough near it.
The Rb–Br shell has no clear end, as the next distance after 3.989 Å is 4.216 Å.

Wall time and hardware
The phonons, the pair distributions and the neutron spectra together, in the learned potential, for S2 (56 atoms in the cell): 37 s on one H100 and 20 CPU cores, both shared with up to five other calculations.
